# A search under pressure: V3Sn5ClO12

DFT here is VASP in r²SCAN+rVV10.

S1 at 5 GPa, as DFT relaxed it:
P1; a 6.172, b 7.147, c 12.524, α 99.3, β 96.9, γ 102.5
V 0.980 0.682 0.909
V 0.238 0.202 0.435
V 0.811 0.039 0.867
V 0.509 0.448 0.298
V 0.301 0.039 0.865
V 0.186 0.377 0.067
Sn 0.861 0.962 0.165
Sn 0.086 0.328 0.694
Sn 0.693 0.384 0.067
Sn 0.427 0.766 0.614
Sn 0.474 0.677 0.904
Sn 0.355 0.956 0.163
Sn 0.733 0.186 0.439
Sn 0.586 0.324 0.696
Sn 0.922 0.761 0.613
Sn 0.028 0.490 0.317
Cl 0.631 0.829 0.383
Cl 0.138 0.848 0.390
O 0.765 0.540 0.222
O 0.496 0.865 0.794
O 0.859 0.476 0.642
O 0.789 0.472 0.420
O 0.791 0.856 0.972
O 0.460 0.537 0.031
O 0.120 0.197 0.941
O 0.810 0.163 0.739
O 0.419 0.251 0.135
O 0.018 0.177 0.536
O 0.451 0.177 0.328
O 0.157 0.529 0.835
O 0.261 0.530 0.217
O 0.994 0.861 0.801
O 0.368 0.487 0.653
O 0.306 0.466 0.420
O 0.287 0.862 0.974
O 0.981 0.543 0.025
O 0.604 0.177 0.930
O 0.303 0.166 0.741
O 0.922 0.237 0.119
O 0.499 0.171 0.540
O 0.957 0.188 0.325
O 0.680 0.519 0.840
V has 6 or 7 Cl/O at 1.81–2.66 Å; Sn has 2 to 6 Cl/O at 2.01–2.49 Å.

VASP's OSZICAR for S1 at 5 GPa, and the stress from its OUTCAR, to which the script adds a correction for the finite basis (the Pulay stress):
       N       E                     dE             d eps       ncg     rms          rms(c)
DAV:   1     0.117111728769E+05    0.11711E+05   -0.96248E+04 76575   0.107E+04
DAV:   2     0.475635611808E+04   -0.69548E+04   -0.62310E+04 67095   0.281E+03
DAV:   3     0.104589610946E+04   -0.37105E+04   -0.34650E+04 75195   0.103E+03
DAV:   4    -0.256544480398E+03   -0.13024E+04   -0.12240E+04 84405   0.721E+02
DAV:   5    -0.620117820460E+03   -0.36357E+03   -0.34901E+03 84990   0.559E+02
DAV:   6    -0.719333755834E+03   -0.99216E+02   -0.95539E+02 85740   0.305E+02    0.869E+01
DAV:   7    -0.567326175480E+03    0.15201E+03   -0.42491E+02 86700   0.210E+02    0.487E+01
DAV:   8    -0.568700225805E+03   -0.13741E+01   -0.13074E+02 88320   0.138E+02    0.417E+01
DAV:   9    -0.570691457099E+03   -0.19912E+01   -0.56046E+01 87540   0.784E+01    0.364E+01
DAV:  10    -0.569916020567E+03    0.77544E+00   -0.20715E+01 88050   0.695E+01    0.249E+01
DAV:  11    -0.572256523640E+03   -0.23405E+01   -0.17731E+01 87570   0.405E+01    0.223E+01
DAV:  12    -0.572127877341E+03    0.12865E+00   -0.62321E+00 87300   0.240E+01    0.140E+01
DAV:  13    -0.572038852661E+03    0.89025E-01   -0.14083E+00 88290   0.158E+01    0.808E+00
DAV:  14    -0.571970947423E+03    0.67905E-01   -0.76739E-01 86970   0.103E+01    0.405E+00
DAV:  15    -0.571964264164E+03    0.66833E-02   -0.30772E-01 88170   0.687E+00    0.253E+00
DAV:  16    -0.571956364518E+03    0.78996E-02   -0.11423E-01 88320   0.369E+00    0.163E+00
DAV:  17    -0.571960640509E+03   -0.42760E-02   -0.54013E-02 88320   0.324E+00    0.997E-01
DAV:  18    -0.571964370088E+03   -0.37296E-02   -0.23904E-02 87360   0.206E+00    0.527E-01
DAV:  19    -0.571964863746E+03   -0.49366E-03   -0.97845E-03 88110   0.115E+00    0.287E-01
DAV:  20    -0.571965457736E+03   -0.59399E-03   -0.28062E-03 88320   0.543E-01    0.222E-01
DAV:  21    -0.571965728847E+03   -0.27111E-03   -0.91947E-04 83820   0.323E-01    0.124E-01
DAV:  22    -0.571965848231E+03   -0.11938E-03   -0.49066E-04 67155   0.213E-01    0.899E-02
DAV:  23    -0.571965914626E+03   -0.66395E-04   -0.24437E-04 64080   0.145E-01    0.796E-02
DAV:  24    -0.571965942893E+03   -0.28266E-04   -0.19679E-04 55575   0.155E-01    0.401E-02
DAV:  25    -0.571965959231E+03   -0.16338E-04   -0.56684E-05 48270   0.812E-02    0.357E-02
DAV:  26    -0.571965961218E+03   -0.19869E-05   -0.23741E-05 43725   0.643E-02
   1 F= -.57196596E+03 E0= -.57194825E+03  d E =-.354302E-01  mag=    10.1320
  in kB      43.47180    43.46057    43.37039    -0.00018    -0.00178     0.09257
  external pressure =       43.43 kB  Pullay stress =        0.00 kB

S14 at 5 GPa, as DFT relaxed it:
P1; a 6.182, b 7.163, c 12.459, α 100.2, β 96.9, γ 102.4
V 0.905 0.681 0.908
V 0.680 0.229 0.456
V 0.736 0.027 0.863
V 0.950 0.464 0.300
V 0.224 0.030 0.866
V 0.117 0.377 0.066
Sn 0.287 0.964 0.163
Sn 0.009 0.315 0.694
Sn 0.620 0.382 0.065
Sn 0.348 0.748 0.606
Sn 0.399 0.673 0.902
Sn 0.789 0.967 0.169
Sn 0.167 0.194 0.438
Sn 0.510 0.312 0.695
Sn 0.839 0.729 0.581
Sn 0.457 0.496 0.313
Cl 0.064 0.834 0.376
Cl 0.570 0.858 0.385
O 0.194 0.537 0.216
O 0.418 0.855 0.791
O 0.772 0.440 0.621
O 0.225 0.483 0.422
O 0.716 0.853 0.974
O 0.386 0.532 0.026
O 0.033 0.192 0.942
O 0.734 0.156 0.739
O 0.860 0.257 0.137
O 0.428 0.154 0.538
O 0.879 0.199 0.334
O 0.080 0.527 0.831
O 0.701 0.547 0.221
O 0.920 0.853 0.804
O 0.288 0.468 0.645
O 0.744 0.497 0.423
O 0.213 0.856 0.975
O 0.907 0.540 0.023
O 0.535 0.167 0.930
O 0.230 0.162 0.744
O 0.342 0.243 0.124
O 0.935 0.153 0.538
O 0.406 0.205 0.333
O 0.608 0.517 0.835
V has 6 or 7 Cl/O at 1.79–2.56 Å; Sn has 2 to 6 Cl/O at 2.00–2.50 Å.

VASP's OSZICAR for S14 at 5 GPa, and the stress from its OUTCAR, to which the script adds a correction for the finite basis (the Pulay stress):
       N       E                     dE             d eps       ncg     rms          rms(c)
DAV:   1     0.117052218064E+05    0.11705E+05   -0.96331E+04 76830   0.107E+04
DAV:   2     0.474320799372E+04   -0.69620E+04   -0.62664E+04 67380   0.282E+03
DAV:   3     0.104417992222E+04   -0.36990E+04   -0.34547E+04 75495   0.104E+03
DAV:   4    -0.256300443486E+03   -0.13005E+04   -0.12225E+04 84390   0.720E+02
DAV:   5    -0.620021092262E+03   -0.36372E+03   -0.34915E+03 85095   0.560E+02
DAV:   6    -0.719025292341E+03   -0.99004E+02   -0.95394E+02 85650   0.305E+02    0.870E+01
DAV:   7    -0.566887416767E+03    0.15214E+03   -0.42614E+02 86460   0.210E+02    0.486E+01
DAV:   8    -0.567858522039E+03   -0.97111E+00   -0.13037E+02 88320   0.137E+02    0.400E+01
DAV:   9    -0.570679677875E+03   -0.28212E+01   -0.53218E+01 87975   0.803E+01    0.359E+01
DAV:  10    -0.569940071515E+03    0.73961E+00   -0.21751E+01 87690   0.658E+01    0.244E+01
DAV:  11    -0.571796772883E+03   -0.18567E+01   -0.12978E+01 88320   0.374E+01    0.154E+01
DAV:  12    -0.571912450565E+03   -0.11568E+00   -0.39335E+00 88200   0.323E+01    0.899E+00
DAV:  13    -0.571902837874E+03    0.96127E-02   -0.12530E+00 87840   0.118E+01    0.441E+00
DAV:  14    -0.571934090462E+03   -0.31253E-01   -0.36462E-01 87825   0.848E+00    0.235E+00
DAV:  15    -0.571925836940E+03    0.82535E-02   -0.17247E-01 88290   0.432E+00    0.176E+00
DAV:  16    -0.571924509143E+03    0.13278E-02   -0.48979E-02 88320   0.242E+00    0.131E+00
DAV:  17    -0.571923962260E+03    0.54688E-03   -0.26877E-02 87360   0.243E+00    0.599E-01
DAV:  18    -0.571923839476E+03    0.12278E-03   -0.14363E-02 87390   0.165E+00    0.265E-01
DAV:  19    -0.571924315273E+03   -0.47580E-03   -0.29970E-03 88230   0.768E-01    0.141E-01
DAV:  20    -0.571924404432E+03   -0.89159E-04   -0.10994E-03 88320   0.390E-01    0.936E-02
DAV:  21    -0.571924468102E+03   -0.63670E-04   -0.35907E-04 68655   0.225E-01    0.785E-02
DAV:  22    -0.571924473743E+03   -0.56407E-05   -0.22196E-04 59970   0.179E-01    0.728E-02
DAV:  23    -0.571924505620E+03   -0.31877E-04   -0.64747E-05 46530   0.993E-02    0.215E-02
DAV:  24    -0.571924504884E+03    0.73654E-06   -0.29152E-05 38700   0.740E-02
   1 F= -.57192450E+03 E0= -.57190976E+03  d E =-.294910E-01  mag=    10.1000
  in kB      43.39461    43.25819    43.13092     0.00285    -0.03712    -0.00796
  external pressure =       43.26 kB  Pullay stress =        0.00 kB

Sn at 5 GPa, as DFT relaxed it:
I41/amd (origin choice 1); a 5.672, b 5.672, c 3.151, α 90.0, β 90.0, γ 90.0
Sn 4a 0.000 0.000 0.000
Sn has 6 neighbours at 2.94–3.15 Å.

VASP's OSZICAR for Sn at 5 GPa, and the stress from its OUTCAR, to which the script adds a correction for the finite basis (the Pulay stress):
       N       E                     dE             d eps       ncg     rms          rms(c)
DAV:   1    -0.484085544428E+02   -0.48409E+02   -0.85121E-01 19584   0.183E+01    0.947E-01
DAV:   2    -0.484139772356E+02   -0.54228E-02   -0.26318E-02 19968   0.483E+00    0.737E-01
DAV:   3    -0.484188936652E+02   -0.49164E-02   -0.12954E-02 17208   0.317E+00    0.139E-01
DAV:   4    -0.484189481350E+02   -0.54470E-04   -0.92845E-04 17984   0.143E+00    0.537E-02
DAV:   5    -0.484188877962E+02    0.60339E-04   -0.32279E-04 17616   0.169E-01    0.250E-02
DAV:   6    -0.484188875144E+02    0.28179E-06   -0.33989E-05 13464   0.607E-02    0.586E-03
DAV:   7    -0.484188659561E+02    0.21558E-04   -0.42181E-06 13200   0.544E-02    0.152E-03
DAV:   8    -0.484188752611E+02   -0.93050E-05   -0.42590E-07  7888   0.267E-02    0.172E-03
DAV:   9    -0.484188737055E+02    0.15557E-05   -0.20190E-07  7480   0.162E-02    0.244E-04
DAV:  10    -0.484188739627E+02   -0.25725E-06   -0.16316E-07  7400   0.160E-02
   1 F= -.48418874E+02 E0= -.48416905E+02  d E =-.393771E-02
  in kB      52.97567    52.97567    34.65429     0.00000    -0.00000    -0.00000
  external pressure =       46.87 kB  Pullay stress =        0.00 kB

SnO2 at 5 GPa, as DFT relaxed it:
P42/mnm; a 4.704, b 4.704, c 3.187, α 90.0, β 90.0, γ 90.0
Sn 2a 0.500 0.500 0.500
O 4f 0.195 0.805 0.500
Sn has 6 O at 2.03–2.05 Å.

VASP's OSZICAR for SnO2 at 5 GPa, and the stress from its OUTCAR, to which the script adds a correction for the finite basis (the Pulay stress):
       N       E                     dE             d eps       ncg     rms          rms(c)
DAV:   1    -0.833150425830E+02   -0.83315E+02   -0.18291E+00  4016   0.264E+01    0.233E+00
DAV:   2    -0.833135447117E+02    0.14979E-02   -0.91301E-02  3632   0.934E+00    0.179E+00
DAV:   3    -0.833152908353E+02   -0.17461E-02   -0.10523E-02  3760   0.120E+00    0.605E-01
DAV:   4    -0.833155340718E+02   -0.24324E-03   -0.63926E-04  3808   0.806E-01    0.605E-02
DAV:   5    -0.833155624164E+02   -0.28345E-04   -0.11871E-04  3904   0.157E-01    0.180E-02
DAV:   6    -0.833155595277E+02    0.28887E-05   -0.34357E-06  3152   0.981E-02    0.557E-03
DAV:   7    -0.833155594000E+02    0.12776E-06   -0.97416E-07  2240   0.153E-02
   1 F= -.83315559E+02 E0= -.83315559E+02  d E =-.227263E-31
  in kB      47.33949    47.33949    47.30929     0.00000     0.00000     0.00000
  external pressure =       47.33 kB  Pullay stress =        0.00 kB

SnCl2 at 5 GPa, as DFT relaxed it:
Pnma; a 7.261, b 4.299, c 8.706, α 90.0, β 90.0, γ 90.0
Sn 4c 0.736 0.250 0.404
Cl 4c 0.972 0.750 0.166
Cl 4c 0.857 0.750 0.570
Sn has 7 Cl at 2.74–2.98 Å.

VASP's OSZICAR for SnCl2 at 5 GPa, and the stress from its OUTCAR, to which the script adds a correction for the finite basis (the Pulay stress):
       N       E                     dE             d eps       ncg     rms          rms(c)
DAV:   1    -0.157052878015E+03   -0.15705E+03   -0.34698E+00  3912   0.149E+01    0.241E+00
DAV:   2    -0.157099353699E+03   -0.46476E-01   -0.31059E-01  4432   0.669E+00    0.179E+00
DAV:   3    -0.157124946829E+03   -0.25593E-01   -0.77426E-02  4280   0.182E+00    0.184E-01
DAV:   4    -0.157125626112E+03   -0.67928E-03   -0.64565E-03  4504   0.572E-01    0.144E-01
DAV:   5    -0.157125623312E+03    0.28005E-05   -0.70821E-04  4320   0.201E-01    0.900E-02
DAV:   6    -0.157125161150E+03    0.46216E-03   -0.75869E-04  3984   0.176E-01    0.142E-02
DAV:   7    -0.157125135231E+03    0.25919E-04   -0.49511E-05  2832   0.708E-02    0.699E-03
DAV:   8    -0.157125085294E+03    0.49937E-04   -0.46398E-06  2104   0.384E-02    0.258E-03
DAV:   9    -0.157125073192E+03    0.12101E-04   -0.21578E-06  1840   0.353E-02    0.110E-03
DAV:  10    -0.157125080039E+03   -0.68469E-05   -0.15361E-06  1792   0.279E-02    0.118E-03
DAV:  11    -0.157125078219E+03    0.18206E-05   -0.12711E-06  1792   0.278E-02
   1 F= -.15712508E+03 E0= -.15712508E+03  d E =-.230419E-19
  in kB      49.40647    49.75822    49.39634    -0.00000     0.00000     0.00000
  external pressure =       49.52 kB  Pullay stress =        0.00 kB

V2O3 at 5 GPa, as DFT relaxed it:
R-3c; a 4.928, b 4.928, c 13.900, α 90.0, β 90.0, γ 120.0
V 12c 0.333 0.667 0.319
O 18e 0.979 0.646 0.083
V has 6 O at 1.95–2.05 Å; V–V contacts of 2.70–2.87 Å.

VASP's OSZICAR for V2O3 at 5 GPa, and the stress from its OUTCAR, to which the script adds a correction for the finite basis (the Pulay stress):
       N       E                     dE             d eps       ncg     rms          rms(c)
DAV:   1     0.252286851156E+04    0.25229E+04   -0.43500E+04 69340   0.233E+03
DAV:   2     0.307441512267E+03   -0.22154E+04   -0.21491E+04 82940   0.130E+03
DAV:   3    -0.108915156481E+03   -0.41636E+03   -0.39072E+03113303   0.676E+02
DAV:   4    -0.178788083815E+03   -0.69873E+02   -0.65203E+02114464   0.286E+02
DAV:   5    -0.188143453540E+03   -0.93554E+01   -0.89480E+01116728   0.982E+01
DAV:   6    -0.189693852552E+03   -0.15504E+01   -0.14757E+01115752   0.336E+01    0.353E+01
DAV:   7    -0.127352411767E+03    0.62341E+02   -0.45772E+01103232   0.105E+02    0.190E+01
DAV:   8    -0.123850707349E+03    0.35017E+01   -0.58741E+01111320   0.924E+01    0.164E+01
DAV:   9    -0.123712739801E+03    0.13797E+00   -0.69638E+00111199   0.478E+01    0.136E+01
DAV:  10    -0.123537910020E+03    0.17483E+00   -0.85866E-01117384   0.857E+00    0.139E+01
DAV:  11    -0.125296997203E+03   -0.17591E+01   -0.55709E+00110536   0.335E+01    0.779E+00
DAV:  12    -0.125277093138E+03    0.19904E-01   -0.56411E-01111328   0.857E+00    0.663E+00
DAV:  13    -0.125090636294E+03    0.18646E+00   -0.54459E-01116148   0.790E+00    0.402E+00
DAV:  14    -0.124808088932E+03    0.28255E+00   -0.18544E+00116368   0.161E+01    0.321E+00
DAV:  15    -0.124864294533E+03   -0.56206E-01   -0.18345E-01114916   0.471E+00    0.123E+00
DAV:  16    -0.124872508691E+03   -0.82142E-02   -0.11156E-01116096   0.347E+00    0.701E-01
DAV:  17    -0.124873014158E+03   -0.50547E-03   -0.62631E-03110816   0.124E+00    0.714E-01
DAV:  18    -0.124870280136E+03    0.27340E-02   -0.10026E-02115240   0.117E+00    0.328E-01
DAV:  19    -0.124870903199E+03   -0.62306E-03   -0.55537E-03114080   0.654E-01    0.129E-01
DAV:  20    -0.124870778775E+03    0.12442E-03   -0.53061E-04119272   0.394E-01    0.563E-02
DAV:  21    -0.124870779983E+03   -0.12072E-05   -0.11102E-04 96672   0.101E-01    0.294E-02
DAV:  22    -0.124870784640E+03   -0.46570E-05   -0.33326E-05 74544   0.680E-02    0.135E-02
DAV:  23    -0.124870794958E+03   -0.10319E-04   -0.12505E-05 58480   0.527E-02    0.180E-02
DAV:  24    -0.124870787420E+03    0.75378E-05   -0.73426E-06 58120   0.732E-02    0.668E-03
DAV:  25    -0.124870790499E+03   -0.30789E-05   -0.45334E-06 54792   0.402E-02    0.250E-03
DAV:  26    -0.124870793316E+03   -0.28166E-05   -0.27204E-06 53464   0.329E-02
   1 F= -.12487079E+03 E0= -.12485840E+03  d E =-.247841E-01  mag=     7.9999
  in kB      33.39421    33.39421    34.39749     0.00000    -0.00000    -0.00000
  external pressure =       33.73 kB  Pullay stress =        0.00 kB
